# Local structure and the atoms' vibrations: YbUCr2Se6, polymorph F3

The nominal charges in YbUCr2Se6 are Yb +3, U +3, Cr +3 and Se -2.

Local structure and the atoms' vibrations of polymorph F3: near contacts, from PET-OMat's harmonic phonons
Polymorph F3's values are those of ordering F3-1 (P2_1/m, 20 atoms) alone. It stands for 99% of the weight at 300 K, which is its own and that of any other orderings that weren't calculated and are assigned to it. It is periodic, so disorder among the sites isn't included.
| Pair | Contacts in the primitive cell | Mean length (Å) | Static variance (Å²) | Thermal σ² at 20 K (Å²) | At 300 K | Range of lengths (Å) | Range of σ² at 300 K |
| --- | --- | --- | --- | --- | --- | --- | --- |
| Cr–Se | 24 | 2.596 | 0.0021 | 0.0029 | 0.0076 | 2.528 to 2.677 | 0.0058 to 0.0103 |
| Yb–Se | 14 | 2.849 | 0.0045 | 0.0021 | 0.0070 | 2.759 to 2.948 | 0.0053 to 0.0090 |
| U–Se | 16 | 2.976 | 0.0009 | 0.0022 | 0.0080 | 2.951 to 3.039 | 0.0072 to 0.0091 |

The atoms' vibrations in F3, where β is the reduced partition function ratio for a nominal isotope one unit heavier than the element's mean mass
| Element | Kinetic energy at 300 K (meV) | Mean force constant (N/m) | 1000 ln β per mass unit at 300 K | At 600 K |
| --- | --- | --- | --- | --- |
| Cr | 41.35 | 108 | 1.88 | 0.48 |
| Se | 40.37 | 101 | 0.77 | 0.19 |
| Yb | 39.65 | 120 | 0.19 | 0.05 |
| U | 39.32 | 102 | not calculated | not calculated |

Limits and warnings
The motion is harmonic, so the peaks are symmetric. These values have no error bar of their own.
As relaxed in the potential, F3 has only the symmetry P1 within the tolerance used, so tensors' entries that DFT's P2_1/m forbids, and small differences between its equal sites, shouldn't be trusted. This potential isn't exactly invariant under rotation, so that need not be a real distortion.
The potential has no spins, so magnetic order, its heat capacity and its coupling to the lattice are left out.
No separate long-range electric term is added to the phonons, so the splitting of longitudinal from transverse optical modes is missing at Γ and rough near it.

Potential
The potential here is PET-OMat (pet-omat-s v1.0.0), an open one that learned PBE and covers these elements. It has no spin–orbit coupling, and no bar covers that. U is given a mass of 238.03, and the heat and damage of radioactive decay are left out.

Wall time and hardware
The phonons, the pair distributions and the neutron spectra together, in PET-OMat, for F3 (20 atoms in the cell): 45 s on 60 CPU cores, of which the potential used 32.
